# A search for the first reaction for S1: Y2Ta2Po

Its self-consistent runs, the preliminary ones and those for corrections included. Energies and band edges depend on the cutoff and k-points, and different programs and functionals share no zero. More runs aren't shown, and the results use them
| Program | Functional | Cutoff (eV) | Cell | Å³/atom | k-points | Energy (eV) | Pressure (GPa) | Largest force (eV/Å) |
| --- | --- | --- | --- | --- | --- | --- | --- | --- |
| VASP | r2scan+rvv10 (spin) | 500 | Ta30 | 18.439 | 5 | −1521.45746 |  | 0.0846 |
| VASP | r2scan+rvv10 | 600 | Ta30 | 18.267 | 7 | −1521.84155 | −0.011 | 0.0128 |
| VASP | r2scan+rvv10 (spin) | 500 | Ta30 | 18.267 | 12 | −1521.55462 |  | 0.0530 |
| VASP | r2scan+rvv10 | 500 | Ta30 | 18.267 | 12 | −1521.55464 |  | 0.0527 |
| VASP | r2scan+rvv10 | 600 | Ta30 | 18.267 | 18 | −1521.74567 | −0.029 | 0.0365 |
| VASP | r2scan+rvv10 (spin) | 500 | Si8C8 | 10.349 | 7 | −153.65641 |  | 0.0228 |
| VASP | r2scan+rvv10 | 600 | Si8C8 | 10.296 | 5 | −153.57508 | 0.012 | 0.0018 |
| VASP | r2scan+rvv10 | 600 | Si8C8 | 10.296 | 28 | −153.70721 | −0.020 | 0.0181 |
| VASP | r2scan+rvv10 (spin) | 500 | Si1C1 | 10.343 | 16 | −19.20202 |  | 0.0000 |
| VASP | r2scan+rvv10 | 600 | Si1C1 | 10.300 | 10 | −19.17988 | 0.014 | 0.0000 |
| VASP | r2scan+rvv10 | 600 | Si1C1 | 10.300 | 47 | −19.21317 | −0.073 | 0.0000 |
| VASP | r2scan+rvv10 (spin) | 500 | Si16C16 | 10.354 | 7 | −307.31152 |  | 0.0319 |
| VASP | r2scan+rvv10 | 600 | Si16C16 | 10.295 | 5 | −307.14578 | 0.015 | 0.0020 |
| VASP | r2scan+rvv10 | 600 | Si16C16 | 10.295 | 14 | −307.41303 | −0.006 | 0.0165 |
| VASP | r2scan+rvv10 (spin) | 500 | Ta2C1 | 13.815 | 24 | −113.42966 |  | 0.1019 |
| VASP | r2scan+rvv10 | 600 | Ta2C1 | 13.697 | 31 | −113.43390 | 0.249 | 0.0153 |
| VASP | r2scan+rvv10 (spin) | 500 | Ta2C1 | 13.697 | 80 | −113.42111 |  | 0.0504 |
| VASP | r2scan+rvv10 | 500 | Ta2C1 | 13.697 | 80 | −113.42111 |  | 0.0515 |
| VASP | r2scan+rvv10 | 600 | Ta2C1 | 13.697 | 318 | −113.43709 | 0.247 | 0.0338 |
| VASP | r2scan+rvv10 (spin) | 500 | Y10Si6 | 24.782 | 6 | −265.82994 |  | 0.0429 |
| VASP | r2scan+rvv10 (spin) | 600 | Y10Si6 | 24.576 | 9 | −265.84704 | −0.012 | 0.0010 |
| VASP | r2scan+rvv10 (spin) | 500 | Y10Si6 | 24.576 | 12 | −265.81896 |  | 0.0163 |
| VASP | r2scan+rvv10 | 500 | Y10Si6 | 24.576 | 12 | −265.81509 |  | 0.0092 |
| VASP | r2scan+rvv10 | 600 | Y10Si6 | 24.576 | 20 | −265.82242 | −0.023 | 0.0150 |
